# Thermal conductivity of the lattice: BaEuZnBr6, polymorph S299

The nominal charges in BaEuZnBr6 are Ba +2, Eu +2, Zn +2 and Br -1.

Thermal conductivity of the lattice of polymorph S299, from three-phonon and isotope scattering in the learned potential (phono3py, relaxation times, with the terms between branches)
| T (K) | Mean over directions (W/(m K)) | Share from coherence between branches |
| --- | --- | --- |
| 100 | 0.625 | 17% |
| 200 | 0.411 | 36% |
| 300 | 0.343 | 49% |
| 600 | 0.278 | 68% |
| 900 | 0.255 | 77% |

At 300 K, in W/(m K)
| Mean | Error bar | Along a | Along b | Along c | Mean with 30 nm grains |
| --- | --- | --- | --- | --- | --- |
| 0.34 | ±0.03 | 0.397 | 0.315 | 0.317 | 0.314 |

Sources of the error bar of S299, added in quadrature
| Source | Arithmetic | Change (W/(m K)) |
| --- | --- | --- |
| Mesh, carried on to an endless one | (0.343 − 0.332)/(∛(405/168) − 1) | 0.032 |
| Range of the constants | 0.345 − 0.332 | 0.013 |

Diffusivity κ/C and effusivity √(κC) of S299, from the mean conductivity and the harmonic heat capacity
| T (K) | κ (W/(m K)) | C (MJ/(m³ K)) | Diffusivity (mm²/s) | Effusivity (W √s/(m² K)) |
| --- | --- | --- | --- | --- |
| 100 | 0.625 | 1.02 | 0.614 | 800 |
| 300 | 0.343 | 1.21 | 0.284 | 640 |
| 600 | 0.278 | 1.23 | 0.226 | 580 |

The modes of S299 at 300 K, with medians weighted by the heat carried as particles
| Median frequency (THz) | Speed (km/s) | Lifetime (ps) | Mean free path (nm) |
| --- | --- | --- | --- |
| 0.8 | 0.87 | 2.9 | 2.3 |

Anharmonicity of S299
| T (K) | Width ÷ frequency, capped at 100%, mean by heat capacity | Heat capacity in overdamped modes | Anharmonic share of the rms force |
| --- | --- | --- | --- |
| 100 | 1.9% | 0.0% | 21% |
| 300 | 5.5% | 0.0% | 33% |
| 600 | 11.0% | 0.0% | 44% |

Limits and warnings
The bar is the mean's alone, and covers the mesh and the range of the third-order constants, but those constants weren't tested against DFT for S299. It doesn't cover the harmonic supercell's size, four-phonon scattering, the shift of frequencies with temperature or defects, which may matter more.
With the force constants interpolated between the supercell's own wave vectors, S299 has imaginary modes down to 0.14i THz, which are left out of any sum that meets them. At q = (0, 1/8, 0) in the conventional cell's reciprocal axes, interpolation gives 0.14i THz, and a supercell that holds that wave vector gives 0.12 THz. So that mode is an artefact of the interpolation.
The potential has no spins, so magnetic order, its heat capacity and its coupling to the lattice are left out.
In S299 44% of the rms force at 600 K isn't harmonic, so its values at that temperature and above are rough.
No separate long-range electric term is added to the phonons, so the splitting of longitudinal from transverse optical modes is missing at Γ and rough near it.
The values are for a perfect crystal, and assume that the phase survives at each temperature.

Wall time and hardware
The test of anharmonicity, the third-order constants and phono3py's three runs, in the learned potential, for S299 (18 atoms in the cell): 271 s on one H100 and 20 CPU cores, both shared with up to five other calculations.


The mesh misses the longest sound waves, which its part of the bar doesn't cover. In other structures that left the conductivity
  too low as a rule, most of all when cold. The Lorentzian lines also overstate the terms between branches, by up to 2% of the
  mean at 300 K in a rough test with damped oscillators, and by more when hot.